# Inelastic neutron scattering: La2Cr5O18, polymorph S5

The nominal charges in La2Cr5O18 are La +3, Cr +6 and O -2.

Inelastic neutron scattering of polymorph S5: peaks of a powder's coherent one-phonon spectrum at 20 K, from the learned potential's phonons, averaged over Q from 2 to 10 1/Å
A peak is a bin, 1.31 meV wide, that stands over three combined standard errors above the dip between it and any higher one. The search starts after the first bin that lies wholly above 0.1 THz, and at most the ten highest are listed.
| Energy (meV) | THz | S (fm² per meV and atom) | Standard error of S over ten batches of directions |
| --- | --- | --- | --- |
| 7.2 | 1.75 | 0.2098 | ±0.0020 |
| 13.8 | 3.34 | 0.1633 | ±0.0017 |
| 19.1 | 4.61 | 0.0987 | ±0.0011 |
| 29.6 | 7.15 | 0.0635 | ±0.0007 |
| 34.8 | 8.42 | 0.0272 | ±0.0008 |
| 40.1 | 9.69 | 0.0473 | ±0.0005 |
| 46.7 | 11.28 | 0.0899 | ±0.0004 |
| 54.6 | 13.19 | 0.0116 | ±0.0002 |
| 116.3 | 28.13 | 0.0210 | ±0.0003 |
| 119.0 | 28.77 | 0.0200 | ±0.0002 |

Limits and warnings
The bars cover the sampling alone. Incoherent scattering, absorption, scattering by several phonons and the modes' widths are left out, as is which Q and E an instrument can reach.
In S5 47% of the rms force at 600 K isn't harmonic, so its values at that temperature and above are rough.
No separate long-range electric term is added to the phonons, so the splitting of longitudinal from transverse optical modes is missing at Γ and rough near it.

Wall time and hardware
The phonons, the pair distributions and the neutron spectra together, in the learned potential, for S5 (50 atoms in the cell): 109 s on one H100 and 20 CPU cores, both shared with up to five other calculations.
